# Thermal expansion and heat capacity: LiErAlPbBr9, polymorph S9

The nominal charges in LiErAlPbBr9 are Li +1, Er +3, Al +3, Pb +2 and Br -1.

Thermal expansion and heat capacity of polymorph S9, from harmonic phonons in the learned potential
| At 300 K | Value | Error bar | The bar covers |
| --- | --- | --- | --- |
| Volume expansion, first order (10⁻⁶/K) | 115.1 | ±10.0 | supercell, mesh and strain; the two theories; the potential against DFT |
| Volume expansion, quasi-harmonic over volume (10⁻⁶/K) | 109.6 | ±15.0 | the two theories; the fit's range; the potential against DFT |
| Grüneisen parameter, αBV/Cv | 1.17 | ±0.11 | supercell, mesh and strain; the two theories; the potential against DFT |
| Cp (J/(K mol of atoms)) | 24.81 | ±0.19 | supercell, mesh and strain; the expansion's bar |
| Vibrational entropy (J/(K mol of atoms)) | 45.46 | ±0.21 | supercell, mesh and strain; the potential against DFT |
| Static bulk modulus (GPa) | 12.8 | ±0.1 | supercell, mesh and strain; the potential against DFT |
| Bulk modulus, quasi-harmonic over volume (GPa) | 10.5 | ±1.1 | the fit's range; the potential against DFT |
| Cp (J/(g K)) | 0.286 | ±0.002 | supercell, mesh and strain; the expansion's bar |
| Debye temperature of the hot limit, from the mean square frequency (K) | 307 | not calculated | nothing |

Linear expansion of S9 at 300 K, to first order (10⁻⁶/K)
| Run | Along a | Along b | Along c | Least principal value | Middle | Greatest |
| --- | --- | --- | --- | --- | --- | --- |
| Main | 18.9 | 40.5 | 45.1 | 10.6 | 44.3 | 60.2 |
| Repeated with other settings | 20.7 | 37.6 | 50.9 | 8.4 | 46.1 | 69.0 |

Against temperature
| T (K) | Volume expansion, first order (10⁻⁶/K) | Volume expansion, quasi-harmonic over volume (10⁻⁶/K) | Cp, first order (J/(g K)) | Bulk modulus, quasi-harmonic over volume (GPa) |
| --- | --- | --- | --- | --- |
| 100 | 103.0 | 95.9 | 0.220 | 12.0 |
| 200 | 112.7 | 106.4 | 0.268 | 11.2 |
| 300 | 115.1 | 109.6 | 0.286 | 10.5 |
| 400 | 116.0 | 110.6 | 0.296 | 9.9 |

Sources of the error bar on the first-order volume expansion of S9, added in quadrature
| Source | Arithmetic | Change (10⁻⁶/K) |
| --- | --- | --- |
| supercell, mesh and strain | 123.48 − 115.11 | 8.37 |
| the two theories | 109.64 − 115.11 | −5.47 |
| the potential against DFT | 115.11 × (1.00²/1.00 − 1) | 0.00 |

Limits and warnings
No bar covers anharmonicity beyond the quasi-harmonic level or the functional's error. The test against DFT enters only as overall ratios of the forces in a fixed cell, and strains nothing, so the potential's error can be far over these bars, most of all in the bulk modulus.
With the force constants interpolated between the supercell's own wave vectors, S9 has imaginary modes down to 0.13i THz, which are left out of any sum that meets them. At q = (−3/17, −1/17, 4/17) in the conventional cell's reciprocal axes, interpolation gives 0.13i THz, and a supercell that holds that wave vector gives 0.23 THz. So that mode is an artefact of the interpolation.
In S9 51% of the rms force at 600 K isn't harmonic, so its values at that temperature and above are rough.
For Li in S9 42% of the rms force isn't harmonic at 100 K, so that element's motion is rough from there.
No separate long-range electric term is added to the phonons, so the splitting of longitudinal from transverse optical modes is missing at Γ and rough near it.
Values above room temperature assume that the phase survives.

Wall time and hardware
The relaxation and the phonons at rest, under strain and at each volume, with their tests, in the learned potential, for S9 (52 atoms in the cell): 49 s on one H100 and 20 CPU cores, both shared with up to five other calculations.


The route over volume fits a parabola to the phonons' free energy and entropy. On the same volumes, other polynomials give:
| T (K) | Fit | Volume expansion (10⁻⁶/K) | Bulk modulus (GPa) |
| --- | --- | --- | --- |
| 300 | Parabola, as above | 109.6 | 10.5 |
| 300 | Cubic | 76.8 | 14.5 |
| 300 | Quartic | 78.6 | 14.1 |
| 400 | Parabola, as above | 110.6 | 9.9 |
| 400 | Cubic | 57.9 | 17.1 |
| 400 | Quartic | 63.0 | 15.7 |
So these quasi-harmonic values hang on the fit's order, which no bar covers. The higher orders also follow the noise more, so they
  don't replace the parabola's.

Further known sources of error: the cell's limited size.